# Charges and bonding: Os5Pd3, polymorph S5

Calculated with VASP (r²SCAN+rVV10 and r²SCAN).

Os5Pd3 is treated as an alloy, with no charges.

Charges and bonding of Os5Pd3 in polymorph S5
Structure: S5 (R3m), 16 atoms
Method: Bader basins of the density in r²SCAN with rVV10, by critic2

Bader charges (e) and basin volumes (Å³), as each element's mean (± is the change with lighter settings, and at least 0.01)
Os: +0.02 ± 0.01, volume 14.0, sites from -0.01 to +0.06
Pd: -0.03 ± 0.01, volume 14.7, sites from -0.07 to 0.00

Hirshfeld charges (e), as each element's mean
Os -0.02, Pd +0.03

Least density on the line between neighbours (e/Å³), as a mean, with their mean distance and the ELF there
Os–Os: 0.48 at 2.70 Å, ELF 0.41
Os–Pd: 0.37 at 2.74 Å, ELF 0.29
Pd–Pd: 0.29 at 2.75 Å, ELF 0.19

Range of the smooth density's electrostatic energy at the nuclei, among each element's sites (eV; not core levels: no exchange, correlation or one-centre terms)
Os 0.22, Pd 0.48

Wall time and hardware
Rough PBE steps, only to start the orbitals (for the charges; the 2 starts that it took to settle the electrons), in VASP at 600 eV, 16 atoms of S5 (R3m), 57 k-points, 149 bands: 4489 s on 16 CPU cores (AMD EPYC)
r²SCAN+rVV10, self-consistent (for the charges; the 2 passes that it took to settle the electrons), in VASP at 600 eV, 16 atoms of S5 (R3m), 57 k-points, 149 bands: 6376 s on 16 CPU cores (AMD EPYC)
r²SCAN+rVV10, ELF of converged orbitals (for the charges), in VASP at 600 eV, 16 atoms of S5 (R3m), 57 k-points, 152 bands: 13 s on 16 CPU cores (AMD EPYC)
Rough PBE steps, only to start the orbitals (for the charges' error bars; the 2 starts that it took to settle the electrons), in VASP at 500 eV, 16 atoms of S5 (R3m), 31 k-points, 149 bands: 669 s on 16 CPU cores (AMD EPYC)
r²SCAN, self-consistent (for the charges' error bars; the 2 passes that it took to settle the electrons), in VASP at 500 eV, 16 atoms of S5 (R3m), 31 k-points, 149 bands: 1311 s on 16 CPU cores (AMD EPYC)
Bader basins in critic2, 16 atoms of S5 (R3m), grid 40×40×512: 2.5 s with 16 CPU threads (AMD EPYC)
Hirshfeld charges in critic2, 16 atoms of S5 (R3m), grid 40×40×512: 9.0 s with 16 CPU threads (AMD EPYC)
